# Thermal expansion and heat capacity: La2CeZn3Pb3Br21, polymorph S556

The nominal charges in La2CeZn3Pb3Br21 are La +3, Ce +3, Zn +2, Pb +2 and Br -1.

Thermal expansion and heat capacity of polymorph S556, from harmonic phonons in the learned potential
| At 300 K | Value | Error bar | The bar covers |
| --- | --- | --- | --- |
| Volume expansion, first order (10⁻⁶/K) | 64.5 | ±4.3 | supercell, mesh and strain; the two theories |
| Volume expansion, quasi-harmonic over volume (10⁻⁶/K) | 68.8 | ±5.0 | the two theories; the fit's range |
| Grüneisen parameter, αBV/Cv | 1.12 | ±0.07 | supercell, mesh and strain; the two theories |
| Cp (J/(K mol of atoms)) | 24.87 | ±0.08 | supercell, mesh and strain; the expansion's bar |
| Vibrational entropy (J/(K mol of atoms)) | 47.02 | ±0.05 | supercell, mesh and strain |
| Static bulk modulus (GPa) | 23.3 | ±0.1 | supercell, mesh and strain |
| Bulk modulus, quasi-harmonic over volume (GPa) | 20.8 | ±0.4 | the fit's range |
| Cp (J/(g K)) | 0.256 | ±0.001 | supercell, mesh and strain; the expansion's bar |
| Debye temperature of the hot limit, from the mean square frequency (K) | 219 | not calculated | nothing |

Linear expansion of S556 at 300 K, to first order (10⁻⁶/K)
| Run | Along a | Along b | Along c | Least principal value | Middle | Greatest |
| --- | --- | --- | --- | --- | --- | --- |
| Main | 16.5 | 30.5 | 20.9 | 12.5 | 18.1 | 34.0 |
| Repeated with other settings | 17.2 | 30.4 | 19.8 | 12.6 | 17.0 | 34.5 |

Against temperature
| T (K) | Volume expansion, first order (10⁻⁶/K) | Volume expansion, quasi-harmonic over volume (10⁻⁶/K) | Cp, first order (J/(g K)) | Bulk modulus, quasi-harmonic over volume (GPa) |
| --- | --- | --- | --- | --- |
| 100 | 56.6 | 58.6 | 0.211 | 22.4 |
| 200 | 63.1 | 66.3 | 0.246 | 21.6 |
| 300 | 64.5 | 68.8 | 0.256 | 20.8 |
| 400 | 65.1 | 70.4 | 0.261 | 20.0 |
| 600 | 65.5 | 72.5 | 0.267 | 18.7 |

Sources of the error bar on the first-order volume expansion of S556, added in quadrature
| Source | Arithmetic | Change (10⁻⁶/K) |
| --- | --- | --- |
| supercell, mesh and strain | 64.11 − 64.55 | −0.44 |
| the two theories | 68.81 − 64.55 | 4.26 |

Limits and warnings
No bar covers anharmonicity beyond the quasi-harmonic level or the functional's error.
With the force constants interpolated between the supercell's own wave vectors, S556 has imaginary modes down to 0.14i THz, which are left out of any sum that meets them. At q = (0, 0, 1/4) in the conventional cell's reciprocal axes, interpolation gives 0.14i THz, and a supercell that holds that wave vector gives 0.21 THz. So that mode is an artefact of the interpolation.
The potential has no spins, so magnetic order, its heat capacity and its coupling to the lattice are left out.
In S556 44% of the rms force at 600 K isn't harmonic, so its values at that temperature and above are rough.
For Ce in S556 59% of the rms force isn't harmonic at 300 K, so that element's motion is rough from there.
No separate long-range electric term is added to the phonons, so the splitting of longitudinal from transverse optical modes is missing at Γ and rough near it.
Values above room temperature assume that the phase survives.

Wall time and hardware
The relaxation and the phonons at rest, under strain and at each volume, with their tests, in the learned potential, for S556 (60 atoms in the cell): 40 s on one H100 and 20 CPU cores, both shared with up to five other calculations.


The route over volume fits a parabola to the phonons' free energy and entropy. On the same volumes, other polynomials give:
| T (K) | Fit | Volume expansion (10⁻⁶/K) | Bulk modulus (GPa) |
| --- | --- | --- | --- |
| 600 | Parabola, as above | 72.5 | 18.7 |
| 600 | Cubic | 102.4 | 14.0 |
| 600 | Quartic | 86.3 | 16.4 |
So these quasi-harmonic values hang on the fit's order, which no bar covers. The higher orders also follow the noise more, so they
  don't replace the parabola's.